# HSE06 under pressure for F2-1: CaCu5P4O16

Its self-consistent runs, the preliminary ones and those for corrections included. Energies and band edges depend on the cutoff and k-points, and different programs and functionals share no zero. A gap that is reported also takes in k-points off these meshes
| Program | Functional | Cutoff (eV) | Cell | Å³/atom | k-points | Energy (eV) | Band edges on its mesh (eV) | Pressure (GPa) | Largest force (eV/Å) |
| --- | --- | --- | --- | --- | --- | --- | --- | --- | --- |
| Our DFT code | r2scan+rvv10 (spin) | 500 | Ca2Cu10P8O32 | 11.218 | 42 | −94214.89519 | 7.1202 8.3363 | 0.102 | 0.0020 |
| Our DFT code | r2scan+rvv10 (spin) | 500 | Ca2Cu10P8O32 | 11.330 | 42 | −94214.86749 | 6.9281 8.1931 | −0.829 | 0.0013 |
| Our DFT code | r2scan+rvv10 (spin) | 500 | Ca2Cu10P8O32 | 11.330 | 42 | −94214.87999 | 6.9560 8.1807 | −0.575 | 0.0010 |
| Our DFT code | r2scan+rvv10 (spin) | 500 | Ca2Cu10P8O32 | 11.330 | 42 | −94214.87212 | 6.9736 8.1740 | −0.678 | 0.0015 |
| Our DFT code | r2scan+rvv10 (spin) | 500 | Ca2Cu10P8O32 | 11.218 | 42 | −94214.88580 | 7.0935 8.3411 | 0.114 | 0.0009 |
| Our DFT code | r2scan+rvv10 (spin) | 500 | Ca2Cu10P8O32 | 11.218 | 42 | −94214.88275 | 7.1106 8.3306 | −0.125 | 0.0016 |
| Our DFT code | r2scan+rvv10 (spin) | 500 | Ca2Cu10P8O32 | 11.218 | 42 | −94214.87233 | 7.1234 8.3170 | −0.215 | 0.0008 |
| Our DFT code | r2scan+rvv10 (spin) | 500 | Ca2Cu10P8O32 | 10.995 | 42 | −94214.83485 | 7.4538 8.6326 | 1.609 | 0.0009 |
| Our DFT code | r2scan+rvv10 (spin) | 500 | Ca2Cu10P8O32 | 11.444 | 42 | −94214.85609 | 6.7903 8.0373 | −1.127 | 0.0019 |
| Our DFT code | r2scan+rvv10 (spin) | 500 | Ca2Cu10P8O32 | 10.995 | 42 | −94214.83483 | 7.4572 8.6317 | 1.593 | 0.0020 |
| Our DFT code | r2scan+rvv10 (spin) | 500 | Ca2Cu10P8O32 | 11.444 | 42 | −94214.85662 | 6.7875 8.0383 | −1.128 | 0.0015 |
| Our DFT code | hse06 (spin) | 500 | Ca2Cu10P8O32 | 11.218 | 7 | −94093.42133 | 5.8615 9.5918 |  |  |
| Our DFT code | r2scan+rvv10 (spin) | 500 | Ca2Cu10P8O32 | 10.995 | 42 | −94214.83483 | 7.4572 8.6317 |  |  |
| Our DFT code | r2scan+rvv10 (spin) | 500 | Ca2Cu10P8O32 | 11.218 | 42 | −94214.89519 | 7.1202 8.3363 |  |  |
| Our DFT code | r2scan+rvv10 (spin) | 500 | Ca2Cu10P8O32 | 11.444 | 42 | −94214.85662 | 6.7875 8.0383 |  |  |
| Our DFT code | hse06 (spin) | 500 | Ca2Cu10P8O32 | 10.995 | 7 | −94093.15672 | 6.2054 9.9094 |  |  |
| Our DFT code | hse06 (spin) | 500 | Ca2Cu10P8O32 | 11.218 | 7 | −94093.41902 | 5.9008 9.5936 |  |  |
| Our DFT code | hse06 (spin) | 500 | Ca2Cu10P8O32 | 11.444 | 7 | −94093.58013 | 5.6036 9.2845 |  |  |
